# An interface by DFT for S1: Na5SbO

Its self-consistent runs, the preliminary ones and those for corrections included. Energies and band edges depend on the cutoff and k-points, and different programs and functionals share no zero. A gap that is reported also takes in k-points off these meshes
| Program | Functional | Cutoff (eV) | Cell | Å³/atom | k-points | Energy (eV) | Band edges on its mesh (eV) | Pressure (GPa) | Largest force (eV/Å) |
| --- | --- | --- | --- | --- | --- | --- | --- | --- | --- |
| Our DFT code | r2scan | 500 | Na20Sb4O4 | 21.218 | 8 | −58057.96858 | 4.1158 5.5022 | 0.547 | 0.0272 |
| Our DFT code | r2scan | 500 | Na20Sb4O4 | 21.630 | 8 | −58057.99401 | 3.9699 5.3018 | −0.005 | 0.0082 |
| Our DFT code | r2scan | 500 | Na20Sb4O4 | 21.630 | 22 | −58058.00090 | 3.9688 5.3014 | −0.001 | 0.0082 |
| Our DFT code | r2scan | 500 | Na1 | 37.044 | 20 | −1488.61533 |  | 0.130 | 0.0000 |
| Our DFT code | r2scan | 500 | Na1 | 37.671 | 104 | −1488.61403 |  | 0.000 | 0.0000 |
| Our DFT code | r2scan | 500 | Na1 | 37.671 | 195 | −1488.61489 |  | −0.003 | 0.0000 |
| Our DFT code | r2scan | 500 | Na20Sb4O4 | 38.209 | 4 | −58056.12327 | 0.6830 1.9103 | −0.218 | 0.0134 |
| Our DFT code | r2scan | 500 | Na20Sb4O4 | 38.209 | 9 | −58056.16170 | 0.6812 1.9084 | −0.219 | 0.0139 |
| Our DFT code | r2scan | 500 | Na20Sb4O4 | 21.630 | 18 | −58057.99502 | 3.9698 5.3018 | −0.002 | 0.0079 |
| Our DFT code | r2scan | 500 | Na5 | 67.525 | 31 | −7442.68342 |  | −0.059 | 0.0152 |
| Our DFT code | r2scan | 500 | Na5 | 67.525 | 64 | −7442.70141 |  | −0.064 | 0.0293 |
| Our DFT code | r2scan | 500 | Na1 | 37.671 | 1328 | −1488.61421 |  | 0.002 | 0.0000 |
| Our DFT code | r2scan | 500 | Na5 | 67.245 | 31 | −7442.68051 |  | −0.041 | 0.0151 |
| Our DFT code | r2scan | 500 | Na70Sb8O8 | 37.710 | 8 | −160770.28791 |  | −0.064 | 0.0285 |
| Our DFT code | r2scan | 500 | Na70Sb8O8 | 37.710 | 18 | −160770.30840 |  | −0.066 | 0.0265 |
| Our DFT code | r2scan | 500 | Na40Sb8O8 | 57.912 | 15 | −116112.34095 | −0.8185 0.3985 | −0.144 | 0.0140 |
| Our DFT code | r2scan | 500 | Na30 | 108.102 | 15 | −44656.19800 |  | −0.029 | 0.0263 |
